# A pull to the peak of the stress for S1: Ba3Ta4Ga13

Its self-consistent runs, the preliminary ones and those for corrections included. Energies and band edges depend on the cutoff and k-points, and different programs and functionals share no zero
| Program | Functional | Cutoff (eV) | Cell | Å³/atom | k-points | Energy (eV) | Pressure (GPa) | Largest force (eV/Å) |
| --- | --- | --- | --- | --- | --- | --- | --- | --- |
| Our DFT code | r2scan+rvv10 | 500 | Ba3Ta4Ga13 | 20.936 | 33 | −106917.96432 | −0.005 | 0.0017 |
| Our DFT code | r2scan+rvv10 | 500 | Ba3Ta4Ga13 | 20.936 | 55 | −106917.97296 | −0.014 | 0.0309 |
| Our DFT code | r2scan+rvv10 | 500 | Ba3Ta4Ga13 | 21.027 | 44 | −106917.95387 | −0.231 | 0.0019 |
| Our DFT code | r2scan+rvv10 | 500 | Ba3Ta4Ga13 | 21.268 | 44 | −106917.93535 | −0.955 | 0.0016 |
| Our DFT code | r2scan+rvv10 | 500 | Ba3Ta4Ga13 | 21.203 | 44 | −106917.94455 | −0.922 | 0.0006 |
| Our DFT code | r2scan+rvv10 | 500 | Ba3Ta4Ga13 | 21.026 | 44 | −106917.95642 | −0.279 | 0.0008 |
| Our DFT code | r2scan+rvv10 | 500 | Ba3Ta4Ga13 | 21.031 | 44 | −106917.95630 | −0.291 | 0.0004 |
| Our DFT code | r2scan+rvv10 | 500 | Ba3Ta4Ga13 | 21.302 | 44 | −106917.77738 | −0.784 | 0.0008 |
| Our DFT code | r2scan+rvv10 | 500 | Ba3Ta4Ga13 | 21.462 | 44 | −106917.78708 | −1.176 | 0.0003 |
| Our DFT code | r2scan+rvv10 | 500 | Ba3Ta4Ga13 | 21.445 | 44 | −106917.78752 | −1.137 | 0.0009 |
| Our DFT code | r2scan+rvv10 | 500 | Ba3Ta4Ga13 | 21.978 | 44 | −106917.32955 | −1.343 | 0.0073 |
| Our DFT code | r2scan+rvv10 | 500 | Ba3Ta4Ga13 | 22.113 | 44 | −106917.33483 | −1.610 | 0.0049 |
| Our DFT code | r2scan+rvv10 | 500 | Ba3Ta4Ga13 | 22.127 | 44 | −106917.33481 | −1.661 | 0.0068 |
| Our DFT code | r2scan+rvv10 | 500 | Ba3Ta4Ga13 | 22.800 | 44 | −106916.89003 | −0.547 | 0.0034 |
| Our DFT code | r2scan+rvv10 | 500 | Ba3Ta4Ga13 | 22.993 | 44 | −106916.90222 | −0.881 | 0.0094 |
| Our DFT code | r2scan+rvv10 | 500 | Ba3Ta4Ga13 | 23.077 | 44 | −106916.90311 | −1.025 | 0.0037 |
| Our DFT code | r2scan+rvv10 | 500 | Ba3Ta4Ga13 | 21.787 | 44 | −106917.58084 | −1.580 | 0.0017 |
| Our DFT code | r2scan+rvv10 | 500 | Ba3Ta4Ga13 | 21.761 | 44 | −106917.58116 | −1.523 | 0.0084 |
| Our DFT code | r2scan+rvv10 | 500 | Ba3Ta4Ga13 | 22.465 | 44 | −106917.09186 | −1.223 | 0.0035 |
| Our DFT code | r2scan+rvv10 | 500 | Ba3Ta4Ga13 | 22.545 | 44 | −106917.09376 | −1.363 | 0.0015 |
| Our DFT code | r2scan+rvv10 | 500 | Ba3Ta4Ga13 | 22.579 | 44 | −106917.09370 | −1.418 | 0.0091 |
| Our DFT code | r2scan+rvv10 | 500 | Ba3Ta4Ga13 | 21.944 | 44 | −106917.46048 | −1.637 | 0.0074 |
| Our DFT code | r2scan+rvv10 | 500 | Ba3Ta4Ga13 | 22.353 | 44 | −106917.21018 | −1.598 | 0.0097 |
